# A pull to the peak of the stress for F1-1: KRbTlP3O9

Its self-consistent runs, the preliminary ones and those for corrections included. Energies and band edges depend on the cutoff and k-points, and different programs and functionals share no zero. A gap that is reported also takes in k-points off these meshes
| Program | Functional | Cutoff (eV) | Cell | Å³/atom | k-points | Energy (eV) | Band edges on its mesh (eV) | Pressure (GPa) | Largest force (eV/Å) |
| --- | --- | --- | --- | --- | --- | --- | --- | --- | --- |
| Our DFT code | r2scan+rvv10 | 500 | Rb4K4Tl4P12O36 | 15.476 | 7 | −94700.74392 | 3.6377 8.7797 | 0.002 | 0.0031 |
| Our DFT code | r2scan+rvv10 | 500 | Rb4K4Tl4P12O36 | 15.476 | 26 | −94700.74392 | 3.6593 8.7854 | 0.002 | 0.0031 |
| Our DFT code | r2scan+rvv10 | 500 | Rb4K4Tl4P12O36 | 15.543 | 10 | −94700.72749 | 3.6144 8.7413 | −0.208 | 0.0012 |
| Our DFT code | r2scan+rvv10 | 500 | Rb4K4Tl4P12O36 | 15.699 | 10 | −94700.71648 | 3.4942 8.6182 | −0.477 | 0.0021 |
| Our DFT code | r2scan+rvv10 | 500 | Rb4K4Tl4P12O36 | 15.699 | 10 | −94700.70822 | 3.4853 8.6185 | −0.555 | 0.0015 |
| Our DFT code | r2scan+rvv10 | 500 | Rb4K4Tl4P12O36 | 15.543 | 10 | −94700.71750 | 3.6166 8.7442 | −0.245 | 0.0022 |
| Our DFT code | r2scan+rvv10 | 500 | Rb4K4Tl4P12O36 | 15.543 | 10 | −94700.71075 | 3.6132 8.7533 | −0.183 | 0.0027 |
| Our DFT code | r2scan+rvv10 | 500 | Rb4K4Tl4P12O36 | 15.543 | 10 | −94700.72175 | 3.6230 8.7481 | −0.207 | 0.0014 |
| Our DFT code | r2scan+rvv10 | 500 | Rb4K4Tl4P12O36 | 15.540 | 10 | −94700.72826 | 3.6182 8.7440 | −0.180 | 0.0016 |
| Our DFT code | r2scan+rvv10 | 500 | Rb4K4Tl4P12O36 | 15.720 | 10 | −94700.49700 | 3.4999 8.6012 | −0.706 | 0.0023 |
| Our DFT code | r2scan+rvv10 | 500 | Rb4K4Tl4P12O36 | 15.937 | 10 | −94699.77503 | 3.3798 8.4249 | −1.346 | 0.0014 |
| Our DFT code | r2scan+rvv10 | 500 | Rb4K4Tl4P12O36 | 15.979 | 10 | −94699.77607 | 3.3483 8.3977 | −1.413 | 0.0016 |
| Our DFT code | r2scan+rvv10 | 500 | Rb4K4Tl4P12O36 | 16.213 | 10 | −94698.61275 | 3.2397 8.2228 | −2.024 | 0.0082 |
| Our DFT code | r2scan+rvv10 | 500 | Rb4K4Tl4P12O36 | 16.266 | 10 | −94698.61462 | 3.2027 8.1900 | −2.074 | 0.0060 |
| Our DFT code | r2scan+rvv10 | 500 | Rb4K4Tl4P12O36 | 16.533 | 10 | −94697.05830 | 3.1141 8.0141 | −2.570 | 0.0066 |
| Our DFT code | r2scan+rvv10 | 500 | Rb4K4Tl4P12O36 | 16.652 | 10 | −94697.06362 | 3.0380 7.9445 | −2.656 | 0.0108 |
| Our DFT code | r2scan+rvv10 | 500 | Rb4K4Tl4P12O36 | 16.710 | 10 | −94697.06563 | 3.0039 7.9147 | −2.668 | 0.0074 |
| Our DFT code | r2scan+rvv10 | 500 | Rb4K4Tl4P12O36 | 16.714 | 10 | −94697.06611 | 3.0017 7.9126 | −2.642 | 0.0055 |
| Our DFT code | r2scan+rvv10 | 500 | Rb4K4Tl4P12O36 | 16.715 | 10 | −94697.06623 | 3.0019 7.9118 | −2.625 | 0.0080 |
| Our DFT code | r2scan+rvv10 | 500 | Rb4K4Tl4P12O36 | 17.150 | 10 | −94695.28931 | 2.8385 7.6397 | −2.673 | 0.0033 |
| Our DFT code | r2scan+rvv10 | 500 | Rb4K4Tl4P12O36 | 17.323 | 10 | −94696.29103 | 2.5601 7.5314 | −2.365 | 0.0046 |
| Our DFT code | r2scan+rvv10 | 500 | Rb4K4Tl4P12O36 | 17.436 | 10 | −94696.91764 | 2.5724 7.3271 | −2.157 | 0.0016 |
| Our DFT code | r2scan+rvv10 | 500 | Rb4K4Tl4P12O36 | 17.581 | 10 | −94697.61710 | 2.5225 7.4035 | −1.925 | 0.0032 |
| Our DFT code | r2scan+rvv10 | 500 | Rb4K4Tl4P12O36 | 17.724 | 10 | −94697.79342 | 2.4356 7.3249 | −2.138 | 0.0107 |
| Our DFT code | r2scan+rvv10 | 500 | Rb4K4Tl4P12O36 | 17.484 | 10 | −94697.89504 | 2.5963 7.4271 | −1.894 | 0.0086 |
| Our DFT code | r2scan+rvv10 | 500 | Rb4K4Tl4P12O36 | 17.451 | 10 | −94698.20957 | 2.6300 7.4487 | −1.770 | 0.0088 |
| Our DFT code | r2scan+rvv10 | 500 | Rb4K4Tl4P12O36 | 17.380 | 10 | −94698.22539 | 2.6976 7.4647 | −1.761 | 0.0090 |
| Our DFT code | r2scan+rvv10 | 500 | Rb4K4Tl4P12O36 | 17.511 | 10 | −94698.26166 | 2.6024 7.4050 | −1.941 | 0.0116 |
| Our DFT code | r2scan+rvv10 | 500 | Rb4K4Tl4P12O36 | 17.469 | 10 | −94698.26877 | 2.6221 7.4308 | −1.919 | 0.0066 |
| Our DFT code | r2scan+rvv10 | 500 | Rb4K4Tl4P12O36 | 17.392 | 10 | −94698.27641 | 2.6622 7.4757 | −1.896 | 0.0053 |
| Our DFT code | r2scan+rvv10 | 500 | Rb4K4Tl4P12O36 | 16.492 | 10 | −94697.88201 | 3.0944 8.0494 | −2.412 | 0.0089 |
| Our DFT code | r2scan+rvv10 | 500 | Rb4K4Tl4P12O36 | 16.467 | 10 | −94697.88315 | 3.1089 8.0615 | −2.393 | 0.0091 |
| Our DFT code | r2scan+rvv10 | 500 | Rb4K4Tl4P12O36 | 16.935 | 10 | −94696.19367 | 2.9182 7.7760 | −2.703 | 0.0068 |
| Our DFT code | r2scan+rvv10 | 500 | Rb4K4Tl4P12O36 | 17.065 | 10 | −94696.22678 | 2.8524 7.7114 | −2.473 | 0.0068 |
| Our DFT code | r2scan+rvv10 | 500 | Rb4K4Tl4P12O36 | 17.245 | 10 | −94696.90238 | 2.5487 7.6894 | −2.208 | 0.0083 |
| Our DFT code | r2scan+rvv10 | 500 | Rb4K4Tl4P12O36 | 17.384 | 10 | −94697.70297 | 2.6077 7.3950 | −1.867 | 0.0048 |
| Our DFT code | r2scan+rvv10 | 500 | Rb4K4Tl4P12O36 | 17.570 | 10 | −94697.82223 | 2.4892 7.3030 | −2.056 | 0.0100 |
| Our DFT code | r2scan+rvv10 | 500 | Rb4K4Tl4P12O36 | 17.338 | 10 | −94698.31220 | 2.6783 7.6066 | −1.477 | 0.0068 |
| Our DFT code | r2scan+rvv10 | 500 | Rb4K4Tl4P12O36 | 17.003 | 10 | −94698.66044 | 2.9083 7.7441 | −0.919 | 0.0077 |
| Our DFT code | r2scan+rvv10 | 500 | Rb4K4Tl4P12O36 | 17.100 | 10 | −94698.70661 | 2.8414 7.6846 | −1.071 | 0.0064 |
| Our DFT code | r2scan+rvv10 | 500 | Rb4K4Tl4P12O36 | 17.357 | 10 | −94698.78453 | 2.6761 7.5270 | −1.484 | 0.0057 |
| Our DFT code | r2scan+rvv10 | 500 | Rb4K4Tl4P12O36 | 17.392 | 10 | −94698.80874 | 2.6477 7.5079 | −1.615 | 0.0107 |
| Our DFT code | r2scan+rvv10 | 500 | Rb4K4Tl4P12O36 | 17.341 | 10 | −94698.82792 | 2.6727 7.5336 | −1.604 | 0.0037 |
| Our DFT code | r2scan+rvv10 | 500 | Rb4K4Tl4P12O36 | 17.272 | 10 | −94698.83637 | 2.7133 7.5707 | −1.553 | 0.0081 |
| Our DFT code | r2scan+rvv10 | 500 | Rb4K4Tl4P12O36 | 16.592 | 10 | −94697.48349 | 3.0531 7.9865 | −2.528 | 0.0051 |
| Our DFT code | r2scan+rvv10 | 500 | Rb4K4Tl4P12O36 | 16.577 | 10 | −94697.48403 | 3.0623 7.9946 | −2.528 | 0.0040 |
| Our DFT code | r2scan+rvv10 | 500 | Rb4K4Tl4P12O36 | 16.838 | 10 | −94696.63622 | 2.9522 7.8370 | −2.673 | 0.0120 |
| Our DFT code | r2scan+rvv10 | 500 | Rb4K4Tl4P12O36 | 16.884 | 10 | −94696.64017 | 2.9252 7.8123 | −2.618 | 0.0035 |
| Our DFT code | r2scan+rvv10 | 500 | Rb4K4Tl4P12O36 | 17.048 | 10 | −94696.65891 | 2.8491 7.7331 | −2.325 | 0.0053 |
| Our DFT code | r2scan+rvv10 | 500 | Rb4K4Tl4P12O36 | 17.228 | 10 | −94697.54884 | 2.6666 7.7064 | −1.833 | 0.0049 |
| Our DFT code | r2scan+rvv10 | 500 | Rb4K4Tl4P12O36 | 17.380 | 10 | −94698.04303 | 2.6073 7.4060 | −1.739 | 0.0014 |
| Our DFT code | r2scan+rvv10 | 500 | Rb4K4Tl4P12O36 | 17.342 | 10 | −94698.55500 | 2.6679 7.6136 | −1.414 | 0.0058 |
| Our DFT code | r2scan+rvv10 | 500 | Rb4K4Tl4P12O36 | 17.340 | 10 | −94698.64475 | 2.6701 7.6025 | −1.326 | 0.0074 |
| Our DFT code | r2scan+rvv10 | 500 | Rb4K4Tl4P12O36 | 17.286 | 10 | −94698.66158 | 2.7120 7.6313 | −1.255 | 0.0061 |
| Our DFT code | r2scan+rvv10 | 500 | Rb4K4Tl4P12O36 | 17.307 | 10 | −94699.02307 | 2.6895 7.5670 | −1.343 | 0.0045 |
| Our DFT code | r2scan+rvv10 | 500 | Rb4K4Tl4P12O36 | 17.275 | 10 | −94699.01735 | 2.7257 7.5727 | −1.356 | 0.0092 |
| Our DFT code | r2scan+rvv10 | 500 | Rb4K4Tl4P12O36 | 17.231 | 10 | −94699.05405 | 2.7426 7.6110 | −1.292 | 0.0066 |
| Our DFT code | r2scan+rvv10 | 500 | Rb4K4Tl4P12O36 | 17.227 | 10 | −94699.06438 | 2.7411 7.6135 | −1.307 | 0.0086 |
| Our DFT code | r2scan+rvv10 | 500 | Rb4K4Tl4P12O36 | 17.214 | 10 | −94699.07730 | 2.7392 7.6197 | −1.378 | 0.0042 |
